# A pull to the peak of the stress for F1-2: Ca2Mn2Al6Fe5HgO20

Its self-consistent runs, the preliminary ones and those for corrections included. Energies and band edges depend on the program, functional, cutoff and k-points. A gap that is reported also takes in k-points off these meshes
| Program | Functional | Cutoff (eV) | Cell | Å³/atom | k-points | Energy (eV) | Band edges on its mesh (eV) | Pressure (GPa) | Largest force (eV/Å) |
| --- | --- | --- | --- | --- | --- | --- | --- | --- | --- |
| Our DFT code | r2scan+rvv10 (spin) | 500 | Ca2Hg1Mn2Fe5Al6O20 | 11.485 | 14 | −62340.42287 |  | −0.999 | 0.8623 |
| Our DFT code | r2scan+rvv10 (spin) | 500 | Ca2Hg1Mn2Fe5Al6O20 | 11.383 | 26 | −62340.53871 |  | 0.000 | 0.0041 |
| Our DFT code | r2scan+rvv10 (spin) | 500 | Ca2Hg1Mn2Fe5Al6O20 | 11.383 | 68 | −62340.53881 |  | 0.000 | 0.0041 |
| Our DFT code | r2scan+rvv10 (spin) | 500 | Ca2Hg1Mn2Fe5Al6O20 | 11.383 | 58 | −62340.53878 |  | 0.000 | 0.0041 |
| Our DFT code | r2scan+rvv10 (spin) | 500 | Ca2Hg1Mn2Fe5Al6O20 | 11.432 | 50 | −62340.51269 |  | −0.584 | 0.0004 |
| Our DFT code | r2scan+rvv10 (spin) | 500 | Ca2Hg1Mn2Fe5Al6O20 | 11.547 | 50 | −62340.48715 |  | −1.961 | 0.0015 |
| Our DFT code | r2scan+rvv10 (spin) | 500 | Ca2Hg1Mn2Fe5Al6O20 | 11.547 | 50 | −62340.48381 |  | −1.946 | 0.0022 |
| Our DFT code | r2scan+rvv10 (spin) | 500 | Ca2Hg1Mn2Fe5Al6O20 | 11.432 | 50 | −62340.49647 |  | −0.602 | 0.0007 |
| Our DFT code | r2scan+rvv10 (spin) | 500 | Ca2Hg1Mn2Fe5Al6O20 | 11.432 | 50 | −62340.50716 |  | −0.585 | 0.0008 |
| Our DFT code | r2scan+rvv10 (spin) | 500 | Ca2Hg1Mn2Fe5Al6O20 | 11.432 | 50 | −62340.50393 |  | −0.527 | 0.0017 |
| Our DFT code | r2scan+rvv10 (spin) | 500 | Ca2Hg1Mn2Fe5Al6O20 | 11.436 | 50 | −62340.51446 |  | −0.641 | 0.0008 |
| Our DFT code | r2scan+rvv10 (spin) | 500 | Ca2Hg1Mn2Fe5Al6O20 | 11.589 | 50 | −62340.15492 |  | −2.362 | 0.0015 |
| Our DFT code | r2scan+rvv10 (spin) | 500 | Ca2Hg1Mn2Fe5Al6O20 | 11.603 | 50 | −62340.15527 |  | −2.508 | 0.0017 |
| Our DFT code | r2scan+rvv10 (spin) | 500 | Ca2Hg1Mn2Fe5Al6O20 | 11.811 | 50 | −62339.11835 |  | −3.449 | 0.0060 |
| Our DFT code | r2scan+rvv10 (spin) | 500 | Ca2Hg1Mn2Fe5Al6O20 | 11.883 | 50 | −62339.14576 |  | −3.841 | 0.0064 |
| Our DFT code | r2scan+rvv10 (spin) | 500 | Ca2Hg1Mn2Fe5Al6O20 | 11.903 | 50 | −62339.14891 |  | −3.974 | 0.0087 |
| Our DFT code | r2scan+rvv10 (spin) | 500 | Ca2Hg1Mn2Fe5Al6O20 | 12.188 | 50 | −62337.67364 |  | −6.326 | 0.0100 |
| Our DFT code | r2scan+rvv10 (spin) | 500 | Ca2Hg1Mn2Fe5Al6O20 | 12.109 | 50 | −62337.68305 |  | −5.706 | 0.0091 |
| Our DFT code | r2scan+rvv10 (spin) | 500 | Ca2Hg1Mn2Fe5Al6O20 | 12.134 | 50 | −62337.70370 |  | −5.903 | 0.0074 |
| Our DFT code | r2scan+rvv10 (spin) | 500 | Ca2Hg1Mn2Fe5Al6O20 | 12.350 | 50 | −62336.59163 | 8.4968 8.8940 | −4.370 | 0.0032 |
| Our DFT code | r2scan+rvv10 (spin) | 500 | Ca2Hg1Mn2Fe5Al6O20 | 12.479 | 50 | −62336.68418 |  | −4.937 | 0.0119 |
| Our DFT code | r2scan+rvv10 (spin) | 500 | Ca2Hg1Mn2Fe5Al6O20 | 12.538 | 50 | −62336.68854 |  | −5.286 | 0.0050 |
| Our DFT code | r2scan+rvv10 (spin) | 500 | Ca2Hg1Mn2Fe5Al6O20 | 12.021 | 50 | −62338.49421 |  | −4.964 | 0.0068 |
| Our DFT code | r2scan+rvv10 (spin) | 500 | Ca2Hg1Mn2Fe5Al6O20 | 12.244 | 50 | −62336.79153 |  | −6.596 | 0.0104 |
| Our DFT code | r2scan+rvv10 (spin) | 500 | Ca2Hg1Mn2Fe5Al6O20 | 12.250 | 50 | −62336.79194 |  | −6.641 | 0.0096 |
| Our DFT code | r2scan+rvv10 (spin) | 500 | Ca2Hg1Mn2Fe5Al6O20 | 12.193 | 50 | −62337.26075 |  | −6.325 | 0.0125 |
| Our DFT code | r2scan+rvv10 (spin) | 500 | Ca2Hg1Mn2Fe5Al6O20 | 12.306 | 50 | −62336.98451 |  | −4.140 | 0.0067 |
| Our DFT code | r2scan+rvv10 (spin) | 500 | Ca2Hg1Mn2Fe5Al6O20 | 12.432 | 50 | −62337.06094 |  | −4.711 | 0.0107 |
| Our DFT code | r2scan+rvv10 (spin) | 500 | Ca2Hg1Mn2Fe5Al6O20 | 12.478 | 50 | −62337.06400 |  | −4.989 | 0.0050 |
